# Thermoelectric transport: TaVAu2O6, polymorph S6

The nominal charges in TaVAu2O6 are Ta +5, V +5, Au +1 and O -2.

Seebeck coefficient from the bands alone at 300 K, by net doping, for S6 with a gap of 1.67 eV, in μV/K (VASP, r²SCAN without spin–orbit coupling; BoltzTraP2; ± is the largest change with a tenth of the k-points left out)
| State | Carriers | 10¹⁸ per cm³ | 10¹⁹ | 10²⁰ | 10¹⁹, with the rate following the density of states |
| --- | --- | --- | --- | --- | --- |
| S6 | holes | +463 | +266 ± 1 | +95 | +233 |
| S6 | electrons (too heavy for band transport) | −618 | −420 ± 1 | −221 | −405 |

No power factor or zT
Neither is given for holes and electrons, since their scattering wasn't calculated.
